# Thermal expansion and heat capacity: BaTi12Zn4, polymorph S112

BaTi12Zn4 is treated as an alloy, with no charges.

Thermal expansion and heat capacity of polymorph S112, from harmonic phonons in the learned potential
| At 300 K | Value | Error bar | The bar covers |
| --- | --- | --- | --- |
| Volume expansion, first order (10⁻⁶/K) | 29.4 | ±5.4 | supercell, mesh and strain; the two theories; the overall force ratio to DFT |
| Volume expansion, quasi-harmonic over volume (10⁻⁶/K) | 33.6 | ±5.6 | the two theories; the fit's range; the overall force ratio to DFT |
| Grüneisen parameter, αBV/Cv | 0.93 | ±0.15 | supercell, mesh and strain; the two theories; the overall force ratio to DFT |
| Cp (J/(K mol of atoms)) | 23.61 | ±0.08 | supercell, mesh and strain; the expansion's bar |
| Vibrational entropy (J/(K mol of atoms)) | 32.81 | ±0.61 | supercell, mesh and strain; the overall force ratio to DFT |
| Static bulk modulus (GPa) | 64.5 | ±3.1 | supercell, mesh and strain; the overall force ratio to DFT |
| Bulk modulus, quasi-harmonic over volume (GPa) | 60.7 | ±3.1 | the fit's range; the overall force ratio to DFT |
| Cp (J/(g K)) | 0.412 | ±0.001 | supercell, mesh and strain; the expansion's bar |
| Debye temperature of the hot limit, from the mean square frequency (K) | 340 | not calculated | nothing |

Linear expansion of S112 at 300 K, to first order (10⁻⁶/K)
| Run | Along a | Along b | Along c | Least principal value | Middle | Greatest |
| --- | --- | --- | --- | --- | --- | --- |
| Main | 9.2 | 9.2 | 10.9 | 9.2 | 9.2 | 10.9 |
| Repeated with other settings | 10.1 | 10.1 | 10.8 | 10.1 | 10.1 | 10.8 |

Against temperature
| T (K) | Volume expansion, first order (10⁻⁶/K) | Volume expansion, quasi-harmonic over volume (10⁻⁶/K) | Cp, first order (J/(g K)) | Bulk modulus, quasi-harmonic over volume (GPa) |
| --- | --- | --- | --- | --- |
| 100 | 19.6 | 22.1 | 0.268 | 63.3 |
| 200 | 27.4 | 30.7 | 0.381 | 62.1 |
| 300 | 29.4 | 33.6 | 0.412 | 60.7 |
| 400 | 30.2 | 35.3 | 0.425 | 59.4 |
| 600 | 30.8 | 37.9 | 0.436 | 56.6 |
| 900 | 31.0 | 41.8 | 0.444 | 52.3 |

Sources of the error bar on the first-order volume expansion of S112, added in quadrature
| Source | Arithmetic | Change (10⁻⁶/K) |
| --- | --- | --- |
| supercell, mesh and strain | 31.05 − 29.40 | 1.65 |
| the two theories | 33.62 − 29.40 | 4.22 |
| the overall force ratio to DFT | 29.40 × (1.05²/1.00 − 1) | 3.01 |

Limits and warnings
No bar covers anharmonicity beyond the quasi-harmonic level or the functional's error. The test against DFT enters only as overall ratios of the forces in a fixed cell, and strains nothing, so the potential's error can be far over these bars, most of all in the bulk modulus.
The two runs' linear values differ by over half of their range, so the anisotropy isn't resolved.
Values above room temperature assume that the phase survives. The electrons' heat capacity is left out.

Wall time and hardware
The relaxation and the phonons at rest, under strain and at each volume, with their tests, in the learned potential, for S112 (34 atoms in the cell): 329 s on one H100 and 20 CPU cores, both shared with up to five other calculations.
